# Charges and bonding: Mg3Ga2B4O12, polymorph S17

Calculated with VASP (r²SCAN+rVV10, r²SCAN and HSE06).

The nominal charges in Mg3Ga2B4O12 are Mg +2, Ga +3, B +3 and O -2.

Charges and bonding of Mg3Ga2B4O12 in polymorph S17
Structure: S17 (P-1), 63 atoms
Method: Bader basins of the density in r²SCAN with rVV10, by critic2

Bader charges (e) and basin volumes (Å³), as each element's mean (± is the change with lighter settings and to HSE06, and at least 0.01)
Mg: +1.69 ± 0.01, nominal charge +2, volume 4.7, sites from +1.67 to +1.70
Ga: +1.97 ± 0.02, nominal charge +3, volume 7.3
B: +2.40 ± 0.01, nominal charge +3, volume 1.6
O: -1.55 ± 0.01, nominal charge -2, volume 13.6, sites from -1.63 to -1.34
Nominal charges are assumed with the formula, for every polymorph alike, and need not be this structure's oxidation states

Hirshfeld charges (e), as each element's mean
Mg +0.28, Ga +0.51, B +0.27, O -0.24

Least density on the line between neighbours (e/Å³), as a mean, with their mean distance and the ELF there
B–O: 1.39 at 1.38 Å, ELF 0.75
Ga–O: 0.64 at 1.96 Å, ELF 0.21
Mg–O: 0.27 at 2.08 Å, ELF 0.59
Only the outer shell of Mg and B counts in this ELF, which raises it beside those elements even where a bond is ionic. A high value there doesn't show covalent bonding.

Range of the smooth density's electrostatic energy at the nuclei, among each element's sites (eV; not core levels: no exchange, correlation or one-centre terms)
Mg 0.57, Ga 0.15, B 0.48, O 2.03

Wall time and hardware
Rough PBE steps, only to start the orbitals (for the charges), in VASP at 600 eV, 63 atoms of S17 (P-1), 10 k-points, 232 bands: 275 s on 16 CPU cores (AMD EPYC)
r²SCAN+rVV10, self-consistent (for the charges), in VASP at 600 eV, 63 atoms of S17 (P-1), 10 k-points, 232 bands: 901 s on 16 CPU cores (AMD EPYC)
r²SCAN+rVV10, ELF of converged orbitals (for the charges), in VASP at 600 eV, 63 atoms of S17 (P-1), 10 k-points, 232 bands: 15 s on 16 CPU cores (AMD EPYC)
Rough PBE steps, only to start the orbitals (for the charges' error bars; the 3 starts that it took to settle the electrons), in VASP at 500 eV, 63 atoms of S17 (P-1), 4 k-points, 232 bands: 154 s on 16 CPU cores (Intel(R) Xeon(R) Processor)
r²SCAN, self-consistent (for the charges' error bars; the 4 passes that it took to settle the electrons), in VASP at 500 eV, 63 atoms of S17 (P-1), 4 k-points, 232 bands: 646 s on 16 CPU cores (Intel(R) Xeon(R) Processor)
HSE06, self-consistent from converged r²SCAN orbitals (for the charges' error bars), in VASP at 500 eV, 63 atoms of S17 (P-1), 4 k-points, 188 bands: 1207 s on 16 CPU cores (Intel(R) Xeon(R) Processor)
Bader basins in critic2, 63 atoms of S17 (P-1), grid 54×128×432: 12.1 s with 16 CPU threads (AMD EPYC)
Hirshfeld charges in critic2, 63 atoms of S17 (P-1), grid 54×128×432: 32.3 s with 16 CPU threads (AMD EPYC)
